# A comparison of methods: Li5H2NO2

The nominal charges in Li5H2NO2 are Li +1, H +1, N -3 and O -2.

VASP's OUTCAR for polymorph S1, relaxed in r2SCAN+D3(BJ)
  FREE ENERGIE OF THE ION-ELECTRON SYSTEM (eV)
  ---------------------------------------------------
  free  energy   TOTEN  =      -255.17437879 eV
  energy  without entropy=     -255.17437879  energy(sigma->0) =     -255.17437879
 Edisp (eV)   -3.90331
  in kB      -3.39200    -3.47946    -3.65097     0.00000    -0.00000    -0.01292
  external pressure =       -3.51 kB  Pullay stress =        0.00 kB
 VOLUME and BASIS-vectors are now :
 -----------------------------------------------------------------------------
  energy-cutoff  :      600.00
  volume of cell :      306.01
      direct lattice vectors                 reciprocal lattice vectors
     0.594495716 -0.000000000 -4.566939148     0.000025755  0.000000000 -0.218961684
     0.000000000 -4.616105224 -0.000000000    -0.034446189 -0.216632843 -0.004483990
   -14.515171686  2.308052612 -0.001707341    -0.068892378 -0.000000000 -0.008967981
  length of vectors
     4.605470479  4.616105224 14.697527644     0.218961686  0.219400171  0.069473624

VASP's OUTCAR for polymorph S1, relaxed in r2SCAN+D4
  FREE ENERGIE OF THE ION-ELECTRON SYSTEM (eV)
  ---------------------------------------------------
  free  energy   TOTEN  =      -252.51693119 eV
  energy  without entropy=     -252.51693119  energy(sigma->0) =     -252.51693119
  Edisp (eV):   -1.19015
  in kB      -2.61161    -1.96704    -2.00944     0.00000    -0.00000     0.16474
  external pressure =       -2.20 kB  Pullay stress =        0.00 kB
 VOLUME and BASIS-vectors are now :
 -----------------------------------------------------------------------------
  energy-cutoff  :      600.00
  volume of cell :      313.42
      direct lattice vectors                 reciprocal lattice vectors
     0.599565375 -0.000000000 -4.592837178     0.000127511  0.000000000 -0.217713694
     0.000000000 -4.644527743 -0.000000000    -0.034030326 -0.215307143 -0.004442440
   -14.691653900  2.322263872 -0.008604664    -0.068060652 -0.000000000 -0.008884881
  length of vectors
     4.631806557  4.644527743 14.874060570     0.217713731  0.218025146  0.068638134

VASP's OUTCAR for polymorph S1, relaxed in r2SCAN+rVV10
  FREE ENERGIE OF THE ION-ELECTRON SYSTEM (eV)
  ---------------------------------------------------
  free  energy   TOTEN  =      -247.26727164 eV
  energy  without entropy=     -247.26727164  energy(sigma->0) =     -247.26727164
  in kB      -3.25281    -3.33581    -3.56133     0.00000    -0.00000    -0.36650
  external pressure =       -3.38 kB  Pullay stress =        0.00 kB
 VOLUME and BASIS-vectors are now :
 -----------------------------------------------------------------------------
  energy-cutoff  :      600.00
  volume of cell :      312.85
      direct lattice vectors                 reciprocal lattice vectors
     0.598324848 -0.000000000 -4.597309702    -0.000096626  0.000000000 -0.217531095
     0.000000000 -4.646867920 -0.000000000    -0.034142575 -0.215198714 -0.004443545
   -14.645319016  2.323433960  0.006505382    -0.068285151 -0.000000000 -0.008887089
  length of vectors
     4.636081225  4.646867920 14.828477898     0.217531117  0.217935649  0.068861035

VASP's OUTCAR for polymorph S27, relaxed in r2SCAN+D3(BJ)
  FREE ENERGIE OF THE ION-ELECTRON SYSTEM (eV)
  ---------------------------------------------------
  free  energy   TOTEN  =      -382.69729121 eV
  energy  without entropy=     -382.69729121  energy(sigma->0) =     -382.69729121
 Edisp (eV)   -5.89103
  in kB      -3.05016    -2.98688    -3.09066     0.05485    -0.07837    -0.06023
  external pressure =       -3.04 kB  Pullay stress =        0.00 kB
 VOLUME and BASIS-vectors are now :
 -----------------------------------------------------------------------------
  energy-cutoff  :      600.00
  volume of cell :      455.52
      direct lattice vectors                 reciprocal lattice vectors
     4.601598790 -0.000554671  0.000298667     0.217324305  0.070811242  0.000064221
    -2.253677729  6.916683527 -0.000041367     0.000017422  0.144583638  0.000095330
    -0.001154665 -0.009436684 14.312492495    -0.000004535 -0.000001060  0.069869031
  length of vectors
     4.601598833  7.274584134 14.312495653     0.228569660  0.144583670  0.069869031

VASP's OUTCAR for polymorph S27, relaxed in r2SCAN+D4
  FREE ENERGIE OF THE ION-ELECTRON SYSTEM (eV)
  ---------------------------------------------------
  free  energy   TOTEN  =      -378.70296592 eV
  energy  without entropy=     -378.70296592  energy(sigma->0) =     -378.70296592
  Edisp (eV):   -1.80816
  in kB      -2.67771    -2.55908    -2.58144    -0.01915    -0.02293    -0.03217
  external pressure =       -2.61 kB  Pullay stress =        0.00 kB
 VOLUME and BASIS-vectors are now :
 -----------------------------------------------------------------------------
  energy-cutoff  :      600.00
  volume of cell :      466.07
      direct lattice vectors                 reciprocal lattice vectors
     4.633864257 -0.001080386  0.000769012     0.215819014  0.070397461  0.000054250
    -2.270264090  6.959998731 -0.001502357     0.000033481  0.143689134  0.000119798
     0.000297527 -0.012049149 14.451987461    -0.000011481  0.000011191  0.069194645
  length of vectors
     4.633864446  7.320907295 14.451992487     0.227010247  0.143689188  0.069194647

VASP's OUTCAR for polymorph S27, relaxed in r2SCAN+rVV10
  FREE ENERGIE OF THE ION-ELECTRON SYSTEM (eV)
  ---------------------------------------------------
  free  energy   TOTEN  =      -370.82460157 eV
  energy  without entropy=     -370.82460157  energy(sigma->0) =     -370.82460157
  in kB      -4.24067    -3.95944    -3.80245    -0.11762    -0.01578     0.02861
  external pressure =       -4.00 kB  Pullay stress =        0.00 kB
 VOLUME and BASIS-vectors are now :
 -----------------------------------------------------------------------------
  energy-cutoff  :      600.00
  volume of cell :      466.48
      direct lattice vectors                 reciprocal lattice vectors
     4.635854217 -0.000992606 -0.000750064     0.215694922 -0.070334424  0.000039394
     2.271107090  6.964815293  0.000067868     0.000030726  0.143568807 -0.000087649
     0.000237431  0.008819613 14.446535646     0.000011199 -0.000004326  0.069220750
  length of vectors
     4.635854384  7.325747708 14.446538340     0.226872723  0.143568837  0.069220751

VASP's OUTCAR for polymorph S26, relaxed in r2SCAN+D3(BJ)
  FREE ENERGIE OF THE ION-ELECTRON SYSTEM (eV)
  ---------------------------------------------------
  free  energy   TOTEN  =      -382.70978326 eV
  energy  without entropy=     -382.70978326  energy(sigma->0) =     -382.70978326
 Edisp (eV)   -5.89401
  in kB      -2.56543    -2.77733    -2.44690    -0.08793    -0.03672     0.07109
  external pressure =       -2.60 kB  Pullay stress =        0.00 kB
 VOLUME and BASIS-vectors are now :
 -----------------------------------------------------------------------------
  energy-cutoff  :      600.00
  volume of cell :      455.31
      direct lattice vectors                 reciprocal lattice vectors
     4.594598523 -0.000424393 -0.000613031     0.217637213 -0.071089852 -0.023187392
     2.261097010  6.922870285 -0.002025701     0.000010240  0.144438609 -0.023247080
     2.277357827  2.303495383 14.313065847     0.000009323  0.000017397  0.069861950
  length of vectors
     4.594598584  7.282767110 14.675023120     0.230124702  0.146297432  0.069861953

VASP's OUTCAR for polymorph S26, relaxed in r2SCAN+D4
  FREE ENERGIE OF THE ION-ELECTRON SYSTEM (eV)
  ---------------------------------------------------
  free  energy   TOTEN  =      -378.71344438 eV
  energy  without entropy=     -378.71344438  energy(sigma->0) =     -378.71344438
  Edisp (eV):   -1.80839
  in kB      -2.72263    -2.92773    -2.61842    -0.04691    -0.04276    -0.00537
  external pressure =       -2.76 kB  Pullay stress =        0.00 kB
 VOLUME and BASIS-vectors are now :
 -----------------------------------------------------------------------------
  energy-cutoff  :      600.00
  volume of cell :      466.05
      direct lattice vectors                 reciprocal lattice vectors
     4.627238227  0.000660276 -0.000375700     0.216119847 -0.070654588 -0.022981201
     2.278797763  6.971031799 -0.001825764    -0.000022340  0.143452058 -0.023031959
     2.294836231  2.320078744 14.448133125     0.000005617  0.000016290  0.069209586
  length of vectors
     4.627238290  7.334044377 14.812075800     0.228534450  0.145289244  0.069209588

VASP's OUTCAR for polymorph S26, relaxed in r2SCAN+rVV10
  FREE ENERGIE OF THE ION-ELECTRON SYSTEM (eV)
  ---------------------------------------------------
  free  energy   TOTEN  =      -370.83757832 eV
  energy  without entropy=     -370.83757832  energy(sigma->0) =     -370.83757832
  in kB      -2.52098    -2.23981    -2.85633    -0.02086     0.03766    -0.01696
  external pressure =       -2.54 kB  Pullay stress =        0.00 kB
 VOLUME and BASIS-vectors are now :
 -----------------------------------------------------------------------------
  energy-cutoff  :      600.00
  volume of cell :      465.55
      direct lattice vectors                 reciprocal lattice vectors
     4.626819066 -0.001580519 -0.000228620     0.216105915 -0.070720445 -0.023001083
     2.279978369  6.967328010 -0.000683602     0.000047882  0.143509111 -0.023091602
     2.296977822  2.322684094 14.439722008     0.000003424  0.000005674  0.069251953
  length of vectors
     4.626819342  7.330890903 14.804612126     0.228543645  0.145355045  0.069251954

VASP's OUTCAR for polymorph S5, relaxed in r2SCAN+D3(BJ)
  FREE ENERGIE OF THE ION-ELECTRON SYSTEM (eV)
  ---------------------------------------------------
  free  energy   TOTEN  =      -255.11455551 eV
  energy  without entropy=     -255.11455551  energy(sigma->0) =     -255.11455551
 Edisp (eV)   -3.87955
  in kB      -1.25359    -1.48288    -1.18293     0.04227     0.40578     0.27676
  external pressure =       -1.31 kB  Pullay stress =        0.00 kB
 VOLUME and BASIS-vectors are now :
 -----------------------------------------------------------------------------
  energy-cutoff  :      600.00
  volume of cell :      308.44
      direct lattice vectors                 reciprocal lattice vectors
     4.601429251 -0.001744481  0.004319101     0.217313922  0.000285522  0.010618043
    -0.006546123  4.606934248  0.010094210     0.000067704  0.217030163  0.015528787
    -0.709416306 -1.040652066 14.547235349    -0.000064568 -0.000150680  0.068727656
  length of vectors
     4.601431609  4.606949957 14.601653486     0.217573356  0.217585017  0.068727852

VASP's OUTCAR for polymorph S5, relaxed in r2SCAN+D4
  FREE ENERGIE OF THE ION-ELECTRON SYSTEM (eV)
  ---------------------------------------------------
  free  energy   TOTEN  =      -252.48171408 eV
  energy  without entropy=     -252.48171408  energy(sigma->0) =     -252.48171408
  Edisp (eV):   -1.17459
  in kB      -2.24242    -2.00481    -2.55783    -0.00348     0.17455     0.10994
  external pressure =       -2.27 kB  Pullay stress =        0.00 kB
 VOLUME and BASIS-vectors are now :
 -----------------------------------------------------------------------------
  energy-cutoff  :      600.00
  volume of cell :      317.54
      direct lattice vectors                 reciprocal lattice vectors
     4.636166776  0.000424053  0.002697817     0.215689281  0.000195424  0.010541614
    -0.004412450  4.639193347  0.004279209    -0.000028779  0.215540319  0.015577175
    -0.720539311 -1.066990990 14.762551318    -0.000039408 -0.000062514  0.067732527
  length of vectors
     4.636167580  4.639197419 14.818588600     0.215946821  0.216102472  0.067732567

VASP's OUTCAR for polymorph S5, relaxed in r2SCAN+rVV10
  FREE ENERGIE OF THE ION-ELECTRON SYSTEM (eV)
  ---------------------------------------------------
  free  energy   TOTEN  =      -247.22393500 eV
  energy  without entropy=     -247.22393500  energy(sigma->0) =     -247.22393500
  in kB      -1.77436    -1.86394    -1.77271     0.13194    -0.06289     0.12392
  external pressure =       -1.80 kB  Pullay stress =        0.00 kB
 VOLUME and BASIS-vectors are now :
 -----------------------------------------------------------------------------
  energy-cutoff  :      600.00
  volume of cell :      316.82
      direct lattice vectors                 reciprocal lattice vectors
     4.634975173 -0.001350237  0.001854314     0.215746623  0.000160220  0.010772232
    -0.003485288  4.637925750  0.000821612     0.000056473  0.215610865  0.015841880
    -0.735041651 -1.082639536 14.737541450    -0.000027149 -0.000012040  0.067851684
  length of vectors
     4.634975741  4.637927132 14.795523734     0.216015444  0.216192075  0.067851691

VASP's OUTCAR for polymorph S30, relaxed in r2SCAN+D3(BJ)
  FREE ENERGIE OF THE ION-ELECTRON SYSTEM (eV)
  ---------------------------------------------------
  free  energy   TOTEN  =      -255.09886730 eV
  energy  without entropy=     -255.09886730  energy(sigma->0) =     -255.09886730
 Edisp (eV)   -3.92830
  in kB      -2.60739    -2.52690    -1.71110    -0.03801     0.17963     0.04129
  external pressure =       -2.28 kB  Pullay stress =        0.00 kB
 VOLUME and BASIS-vectors are now :
 -----------------------------------------------------------------------------
  energy-cutoff  :      600.00
  volume of cell :      303.68
      direct lattice vectors                 reciprocal lattice vectors
     3.267363860 -0.000036470  0.000085602     0.306057560 -0.002480012 -0.017540734
     0.026433716  3.270479358 -0.001173747     0.000003414  0.305765533 -0.000039532
     1.628795045  0.003656133 28.419332988    -0.000000922  0.000012636  0.035187365
  length of vectors
     3.267363861  3.270586393 28.465970458     0.306569826  0.305765535  0.035187368

VASP's OUTCAR for polymorph S30, relaxed in r2SCAN+D4
  FREE ENERGIE OF THE ION-ELECTRON SYSTEM (eV)
  ---------------------------------------------------
  free  energy   TOTEN  =      -252.43760307 eV
  energy  without entropy=     -252.43760307  energy(sigma->0) =     -252.43760307
  Edisp (eV):   -1.19881
  in kB      -3.03780    -3.62505    -2.42706     0.05065    -0.01637     0.21419
  external pressure =       -3.03 kB  Pullay stress =        0.00 kB
 VOLUME and BASIS-vectors are now :
 -----------------------------------------------------------------------------
  energy-cutoff  :      600.00
  volume of cell :      312.03
      direct lattice vectors                 reciprocal lattice vectors
     3.290760994  0.000057169  0.001132822     0.303887112 -0.002467646 -0.017401766
     0.026717050  3.291839414 -0.000237202    -0.000005234  0.303781559 -0.000125227
     1.649618062  0.011902848 28.805599418    -0.000011951  0.000002599  0.034716156
  length of vectors
     3.290761189  3.291947841 28.852797771     0.304394953  0.303781585  0.034716158

VASP's OUTCAR for polymorph S30, relaxed in r2SCAN+rVV10
  FREE ENERGIE OF THE ION-ELECTRON SYSTEM (eV)
  ---------------------------------------------------
  free  energy   TOTEN  =      -247.18711325 eV
  energy  without entropy=     -247.18711325  energy(sigma->0) =     -247.18711325
  in kB      -2.79815    -3.08305    -2.96055     0.05871     0.09090    -0.13888
  external pressure =       -2.95 kB  Pullay stress =        0.00 kB
 VOLUME and BASIS-vectors are now :
 -----------------------------------------------------------------------------
  energy-cutoff  :      600.00
  volume of cell :      311.68
      direct lattice vectors                 reciprocal lattice vectors
     3.288424170 -0.000743686  0.000031908     0.304096621 -0.002520739 -0.017311648
     0.027386189  3.293523963  0.001497967     0.000068666  0.303625583 -0.000009996
     1.638260404  0.000576890 28.777617948    -0.000000341 -0.000015802  0.034749247
  length of vectors
     3.288424254  3.293638162 28.824211911     0.304599412  0.303625591  0.034749251

VASP's OUTCAR for polymorph S12, relaxed in r2SCAN+D3(BJ)
  FREE ENERGIE OF THE ION-ELECTRON SYSTEM (eV)
  ---------------------------------------------------
  free  energy   TOTEN  =      -255.17333051 eV
  energy  without entropy=     -255.17333051  energy(sigma->0) =     -255.17333051
 Edisp (eV)   -3.90890
  in kB      -3.11258    -2.90409    -3.00984    -0.17592     0.06176    -0.00384
  external pressure =       -3.01 kB  Pullay stress =        0.00 kB
 VOLUME and BASIS-vectors are now :
 -----------------------------------------------------------------------------
  energy-cutoff  :      600.00
  volume of cell :      305.51
      direct lattice vectors                 reciprocal lattice vectors
     4.612803079  0.001246576 -0.167395047     0.217778459 -0.000053172  0.027295203
    -0.000413924  4.604019283  0.012271265     0.000985419  0.217124926  0.028771492
    -1.811068251 -1.906056244 14.446139348     0.002522677 -0.000185053  0.069514491
  length of vectors
     4.615839566  4.604035655 14.683458744     0.219482319  0.219025120  0.069560496

VASP's OUTCAR for polymorph S12, relaxed in r2SCAN+D4
  FREE ENERGIE OF THE ION-ELECTRON SYSTEM (eV)
  ---------------------------------------------------
  free  energy   TOTEN  =      -252.46245337 eV
  energy  without entropy=     -252.46245337  energy(sigma->0) =     -252.46245337
  Edisp (eV):   -1.16877
  in kB      -2.51823    -2.90880    -1.89315     0.00185     0.06402    -0.20664
  external pressure =       -2.44 kB  Pullay stress =        0.00 kB
 VOLUME and BASIS-vectors are now :
 -----------------------------------------------------------------------------
  energy-cutoff  :      600.00
  volume of cell :      319.24
      direct lattice vectors                 reciprocal lattice vectors
     4.633748346  0.000934887 -0.003808117     0.215823486  0.000024869  0.018839394
    -0.000733622  4.642683924  0.002275662    -0.000020149  0.215378748  0.028357522
    -1.295123222 -1.953937735 14.839468734     0.000055388 -0.000033022  0.067388343
  length of vectors
     4.633750005  4.642684539 15.023483256     0.216644179  0.217237554  0.067388374

VASP's OUTCAR for polymorph S12, relaxed in r2SCAN+rVV10
  FREE ENERGIE OF THE ION-ELECTRON SYSTEM (eV)
  ---------------------------------------------------
  free  energy   TOTEN  =      -247.20182622 eV
  energy  without entropy=     -247.20182622  energy(sigma->0) =     -247.20182622
  in kB      -3.57136    -2.86736    -3.31821    -0.03240     0.07046    -0.23101
  external pressure =       -3.25 kB  Pullay stress =        0.00 kB
 VOLUME and BASIS-vectors are now :
 -----------------------------------------------------------------------------
  energy-cutoff  :      600.00
  volume of cell :      318.00
      direct lattice vectors                 reciprocal lattice vectors
     4.635047395 -0.000498976 -0.029629638     0.215858495  0.000029384  0.017358932
    -0.001131014  4.641983955  0.006206547     0.000207706  0.215386588  0.028864819
    -1.188696735 -1.980225067 14.784808249     0.000432506 -0.000090359  0.067659666
  length of vectors
     4.635142125  4.641988242 14.964118624     0.216555358  0.217312225  0.067661109

VASP's OUTCAR for polymorph S20, relaxed in r2SCAN+D3(BJ)
  FREE ENERGIE OF THE ION-ELECTRON SYSTEM (eV)
  ---------------------------------------------------
  free  energy   TOTEN  =      -255.06756030 eV
  energy  without entropy=     -255.06756030  energy(sigma->0) =     -255.06756030
 Edisp (eV)   -3.84966
  in kB      -1.58630    -0.71194    -1.18435    -0.06273     0.34817     0.06477
  external pressure =       -1.16 kB  Pullay stress =        0.00 kB
 VOLUME and BASIS-vectors are now :
 -----------------------------------------------------------------------------
  energy-cutoff  :      600.00
  volume of cell :      311.44
      direct lattice vectors                 reciprocal lattice vectors
     4.599195148 -0.000605643 -0.007425050     0.217451301  0.000033574  0.013595532
    -0.000898119  4.605049775  0.002992771     0.000075302  0.217134131  0.028932243
    -0.919081609 -1.959052766 14.704923565     0.000109784 -0.000044175  0.068005410
  length of vectors
     4.599201182  4.605050835 14.863289535     0.217875900  0.219053215  0.068005513

VASP's OUTCAR for polymorph S20, relaxed in r2SCAN+D4
  FREE ENERGIE OF THE ION-ELECTRON SYSTEM (eV)
  ---------------------------------------------------
  free  energy   TOTEN  =      -252.45439872 eV
  energy  without entropy=     -252.45439872  energy(sigma->0) =     -252.45439872
  Edisp (eV):   -1.16451
  in kB      -2.22937    -2.02074    -2.85479     0.00212     0.08383    -0.14707
  external pressure =       -2.37 kB  Pullay stress =        0.00 kB
 VOLUME and BASIS-vectors are now :
 -----------------------------------------------------------------------------
  energy-cutoff  :      600.00
  volume of cell :      320.43
      direct lattice vectors                 reciprocal lattice vectors
     4.633494443  0.000600439 -0.003104198     0.215828684 -0.000018549  0.013206783
     0.000306783  4.638843335  0.001501587    -0.000008768  0.215561719  0.028607673
    -0.912408656 -1.978516179 14.908040597     0.000044941 -0.000021716  0.067077765
  length of vectors
     4.633495522  4.638843589 15.066409336     0.216232376  0.217451728  0.067077783

VASP's OUTCAR for polymorph S20, relaxed in r2SCAN+rVV10
  FREE ENERGIE OF THE ION-ELECTRON SYSTEM (eV)
  ---------------------------------------------------
  free  energy   TOTEN  =      -247.19315800 eV
  energy  without entropy=     -247.19315800  energy(sigma->0) =     -247.19315800
  in kB      -2.12163    -1.96745    -1.43114     0.02368    -0.14112     0.07222
  external pressure =       -1.84 kB  Pullay stress =        0.00 kB
 VOLUME and BASIS-vectors are now :
 -----------------------------------------------------------------------------
  energy-cutoff  :      600.00
  volume of cell :      319.64
      direct lattice vectors                 reciprocal lattice vectors
     4.634003869 -0.000181759  0.000425783     0.215797310  0.000004151 -0.013073982
    -0.000111795  4.637834179 -0.000372701     0.000011100  0.215615575 -0.028763288
     0.900999153  1.983942836 14.872395001    -0.000006178  0.000005403  0.067238319
  length of vectors
     4.634003893  4.637834195 15.031166346     0.216192987  0.217525637  0.067238320

VASP's OUTCAR for polymorph S43, relaxed in r2SCAN+D3(BJ)
  FREE ENERGIE OF THE ION-ELECTRON SYSTEM (eV)
  ---------------------------------------------------
  free  energy   TOTEN  =      -382.56350076 eV
  energy  without entropy=     -382.56350076  energy(sigma->0) =     -382.56350076
 Edisp (eV)   -5.88418
  in kB      -2.26165    -2.41466    -2.39865     0.06467     0.01334     0.01769
  external pressure =       -2.36 kB  Pullay stress =        0.00 kB
 VOLUME and BASIS-vectors are now :
 -----------------------------------------------------------------------------
  energy-cutoff  :      600.00
  volume of cell :      456.25
      direct lattice vectors                 reciprocal lattice vectors
     4.599740699 -0.000093470  0.001034703     0.217394896  0.069546211  0.044793144
    -2.222523965  6.948201855 -0.001244513    -0.000002423  0.143925611  0.023772123
    -2.187074173 -2.357905400 14.275446803    -0.000015757  0.000007506  0.070049173
  length of vectors
     4.599740817  7.295006740 14.633229060     0.232601896  0.145875616  0.070049175

VASP's OUTCAR for polymorph S43, relaxed in r2SCAN+D4
  FREE ENERGIE OF THE ION-ELECTRON SYSTEM (eV)
  ---------------------------------------------------
  free  energy   TOTEN  =      -378.57379194 eV
  energy  without entropy=     -378.57379194  energy(sigma->0) =     -378.57379194
  Edisp (eV):   -1.78092
  in kB      -2.49142    -2.70064    -2.43246     0.16888    -0.07430    -0.05674
  external pressure =       -2.54 kB  Pullay stress =        0.00 kB
 VOLUME and BASIS-vectors are now :
 -----------------------------------------------------------------------------
  energy-cutoff  :      600.00
  volume of cell :      471.43
      direct lattice vectors                 reciprocal lattice vectors
     4.625258701  0.002794240 -0.002489715     0.216185064  0.069789769  0.042920328
    -2.262387770  7.007385319  0.001179852    -0.000073519  0.142678879  0.023549888
    -2.112126376 -2.401585602 14.543604495     0.000037015  0.000000372  0.068764183
  length of vectors
     4.625260215  7.363548657 14.891108855     0.231189854  0.144609354  0.068764192

VASP's OUTCAR for polymorph S43, relaxed in r2SCAN+rVV10
  FREE ENERGIE OF THE ION-ELECTRON SYSTEM (eV)
  ---------------------------------------------------
  free  energy   TOTEN  =      -370.69276527 eV
  energy  without entropy=     -370.69276527  energy(sigma->0) =     -370.69276527
  in kB      -3.08977    -2.88383    -3.00480     0.15800     0.05042     0.08028
  external pressure =       -2.99 kB  Pullay stress =        0.00 kB
 VOLUME and BASIS-vectors are now :
 -----------------------------------------------------------------------------
  energy-cutoff  :      600.00
  volume of cell :      470.26
      direct lattice vectors                 reciprocal lattice vectors
     4.623799626 -0.000819846  0.001116915     0.216274350  0.069845792  0.042978656
    -2.264666939  7.012013764  0.000691465     0.000019578  0.142616377  0.023634946
    -2.106132196 -2.403398542 14.504167911    -0.000016655 -0.000012178  0.068941263
  length of vectors
     4.623799833  7.368653463 14.852037037     0.231301090  0.144561551  0.068941266

VASP's OUTCAR for polymorph S29, relaxed in r2SCAN+D3(BJ)
  FREE ENERGIE OF THE ION-ELECTRON SYSTEM (eV)
  ---------------------------------------------------
  free  energy   TOTEN  =      -255.12578024 eV
  energy  without entropy=     -255.12578024  energy(sigma->0) =     -255.12578024
 Edisp (eV)   -3.93764
  in kB      -2.98802    -2.10398    -2.59651    -0.03691     0.03599     0.11646
  external pressure =       -2.56 kB  Pullay stress =        0.00 kB
 VOLUME and BASIS-vectors are now :
 -----------------------------------------------------------------------------
  energy-cutoff  :      600.00
  volume of cell :      301.74
      direct lattice vectors                 reciprocal lattice vectors
     3.193543822 -0.000164684 -0.000130807     0.313132186  0.002962281  0.006655332
    -0.043573628  4.608075182 -0.000917883     0.000011249  0.217010739  0.001428447
    -0.434515825 -0.134942259 20.503955479     0.000001998  0.000009734  0.048771184
  length of vectors
     3.193543829  4.608281283 20.509002991     0.313216913  0.217015441  0.048771185

VASP's OUTCAR for polymorph S29, relaxed in r2SCAN+D4
  FREE ENERGIE OF THE ION-ELECTRON SYSTEM (eV)
  ---------------------------------------------------
  free  energy   TOTEN  =      -252.46638461 eV
  energy  without entropy=     -252.46638461  energy(sigma->0) =     -252.46638461
  Edisp (eV):   -1.22272
  in kB      -2.17101    -1.54258    -1.88137    -0.02137    -0.03536     0.17943
  external pressure =       -1.86 kB  Pullay stress =        0.00 kB
 VOLUME and BASIS-vectors are now :
 -----------------------------------------------------------------------------
  energy-cutoff  :      600.00
  volume of cell :      308.10
      direct lattice vectors                 reciprocal lattice vectors
     3.214998760  0.000338844 -0.000465582     0.311042768  0.002888707  0.006643267
    -0.043137205  4.643366296  0.000630554    -0.000022503  0.215360606  0.001347239
    -0.439598849 -0.129154975 20.638509808     0.000007017 -0.000006515  0.048453219
  length of vectors
     3.214998812  4.643566709 20.643595018     0.311127114  0.215364821  0.048453220

VASP's OUTCAR for polymorph S29, relaxed in r2SCAN+rVV10
  FREE ENERGIE OF THE ION-ELECTRON SYSTEM (eV)
  ---------------------------------------------------
  free  energy   TOTEN  =      -247.21663684 eV
  energy  without entropy=     -247.21663684  energy(sigma->0) =     -247.21663684
  in kB      -2.94454    -2.47393    -2.18022    -0.07154    -0.04194     0.01194
  external pressure =       -2.53 kB  Pullay stress =        0.00 kB
 VOLUME and BASIS-vectors are now :
 -----------------------------------------------------------------------------
  energy-cutoff  :      600.00
  volume of cell :      308.50
      direct lattice vectors                 reciprocal lattice vectors
     3.216039297 -0.001262709  0.000599956     0.310941331  0.002797890  0.006655427
    -0.041816088  4.646966089  0.000097847     0.000084234  0.215194897  0.001380833
    -0.440640785 -0.132282387 20.642334531    -0.000009038 -0.000001101  0.048443933
  length of vectors
     3.216039601  4.647154229 20.647460808     0.311025134  0.215199343  0.048443934

VASP's OUTCAR for polymorph S25, relaxed in r2SCAN+D3(BJ)
  FREE ENERGIE OF THE ION-ELECTRON SYSTEM (eV)
  ---------------------------------------------------
  free  energy   TOTEN  =      -127.58795198 eV
  energy  without entropy=     -127.58795198  energy(sigma->0) =     -127.58795198
 Edisp (eV)   -1.97479
  in kB      -2.44800    -2.64179    -2.65090     0.00000     0.00000    -0.01284
  external pressure =       -2.58 kB  Pullay stress =        0.00 kB
 VOLUME and BASIS-vectors are now :
 -----------------------------------------------------------------------------
  energy-cutoff  :      600.00
  volume of cell :      150.42
      direct lattice vectors                 reciprocal lattice vectors
     0.000000000 -3.187619235  0.000000000    -0.000000000 -0.313713755  0.000000000
    -4.605902193  0.000000000 -0.001235672    -0.217110723 -0.000000000 -0.007480682
     0.353005604 -0.000000000-10.245229184     0.000026186  0.000000000 -0.097605504
  length of vectors
     3.187619235  4.605902359 10.251308891     0.313713755  0.217239561  0.097605507

VASP's OUTCAR for polymorph S25, relaxed in r2SCAN+D4
  FREE ENERGIE OF THE ION-ELECTRON SYSTEM (eV)
  ---------------------------------------------------
  free  energy   TOTEN  =      -126.25382054 eV
  energy  without entropy=     -126.25382054  energy(sigma->0) =     -126.25382054
  Edisp (eV):   -0.61243
  in kB      -2.66548    -2.60192    -2.70891     0.00000     0.00000     0.06415
  external pressure =       -2.66 kB  Pullay stress =        0.00 kB
 VOLUME and BASIS-vectors are now :
 -----------------------------------------------------------------------------
  energy-cutoff  :      600.00
  volume of cell :      153.71
      direct lattice vectors                 reciprocal lattice vectors
     0.000000000 -3.210347690  0.000000000     0.000000000 -0.311492740  0.000000000
    -4.641854872  0.000000000  0.000144801    -0.215431355 -0.000000000 -0.007495037
     0.358850960 -0.000000000-10.314525712    -0.000003024 -0.000000000 -0.096950758
  length of vectors
     3.210347690  4.641854874 10.320766187     0.311492740  0.215561695  0.096950758

VASP's OUTCAR for polymorph S25, relaxed in r2SCAN+rVV10
  FREE ENERGIE OF THE ION-ELECTRON SYSTEM (eV)
  ---------------------------------------------------
  free  energy   TOTEN  =      -123.62982161 eV
  energy  without entropy=     -123.62982161  energy(sigma->0) =     -123.62982161
  in kB      -3.60304    -3.90375    -3.65881     0.00000     0.00000    -0.04094
  external pressure =       -3.72 kB  Pullay stress =        0.00 kB
 VOLUME and BASIS-vectors are now :
 -----------------------------------------------------------------------------
  energy-cutoff  :      600.00
  volume of cell :      153.94
      direct lattice vectors                 reciprocal lattice vectors
    -0.000000000 -3.212119793 -0.000000000    -0.000000000 -0.311320892  0.000000000
    -4.643374082  0.000000000 -0.003656863    -0.215354610  0.000000000 -0.007653212
     0.366775212 -0.000000000-10.320729448     0.000076305  0.000000000 -0.096889664
  length of vectors
     3.212119793  4.643375522 10.327244569     0.311320892  0.215490556  0.096889695

VASP's OUTCAR for Li2O, relaxed in r2SCAN+D3(BJ)
  FREE ENERGIE OF THE ION-ELECTRON SYSTEM (eV)
  ---------------------------------------------------
  free  energy   TOTEN  =       -20.65590747 eV
  energy  without entropy=      -20.65590747  energy(sigma->0) =      -20.65590747
 Edisp (eV)   -0.39460
  in kB      -1.86953    -1.86953    -1.86953     0.00000    -0.00000     0.00000
  external pressure =       -1.87 kB  Pullay stress =        0.00 kB
 VOLUME and BASIS-vectors are now :
 -----------------------------------------------------------------------------
  energy-cutoff  :      600.00
  volume of cell :       23.34
      direct lattice vectors                 reciprocal lattice vectors
    -0.000000000  2.268346857  2.268346857    -0.220424843  0.220424843  0.220424843
     2.268346857  0.000000000  2.268346857     0.220424843 -0.220424843  0.220424843
     2.268346857  2.268346857  0.000000000     0.220424843  0.220424843 -0.220424843
  length of vectors
     3.207926890  3.207926890  3.207926890     0.381787027  0.381787027  0.381787027

VASP's OUTCAR for Li2O, relaxed in r2SCAN+D4
  FREE ENERGIE OF THE ION-ELECTRON SYSTEM (eV)
  ---------------------------------------------------
  free  energy   TOTEN  =       -20.36441391 eV
  energy  without entropy=      -20.36441391  energy(sigma->0) =      -20.36441391
  Edisp (eV):   -0.09784
  in kB      -1.61645    -1.61645    -1.61645     0.00000    -0.00000    -0.00000
  external pressure =       -1.62 kB  Pullay stress =        0.00 kB
 VOLUME and BASIS-vectors are now :
 -----------------------------------------------------------------------------
  energy-cutoff  :      600.00
  volume of cell :       23.88
      direct lattice vectors                 reciprocal lattice vectors
    -0.000000000  2.285708609  2.285708609    -0.218750543  0.218750543  0.218750543
     2.285708609  0.000000000  2.285708609     0.218750543 -0.218750543  0.218750543
     2.285708609  2.285708609  0.000000000     0.218750543  0.218750543 -0.218750543
  length of vectors
     3.232480115  3.232480115  3.232480115     0.378887055  0.378887055  0.378887055

VASP's OUTCAR for Li2O, relaxed in r2SCAN+rVV10
  FREE ENERGIE OF THE ION-ELECTRON SYSTEM (eV)
  ---------------------------------------------------
  free  energy   TOTEN  =       -19.90817807 eV
  energy  without entropy=      -19.90817807  energy(sigma->0) =      -19.90817807
  in kB      -1.61802    -1.61802    -1.61802     0.00000    -0.00000     0.00000
  external pressure =       -1.62 kB  Pullay stress =        0.00 kB
 VOLUME and BASIS-vectors are now :
 -----------------------------------------------------------------------------
  energy-cutoff  :      600.00
  volume of cell :       23.90
      direct lattice vectors                 reciprocal lattice vectors
     0.000000000  2.286328627  2.286328627    -0.218691221  0.218691221  0.218691221
     2.286328627  0.000000000  2.286328627     0.218691221 -0.218691221  0.218691221
     2.286328627  2.286328627  0.000000000     0.218691221  0.218691221 -0.218691221
  length of vectors
     3.233356952  3.233356952  3.233356952     0.378784307  0.378784307  0.378784307

VASP's OUTCAR for LiH2N, relaxed in r2SCAN+D3(BJ)
  FREE ENERGIE OF THE ION-ELECTRON SYSTEM (eV)
  ---------------------------------------------------
  free  energy   TOTEN  =       -90.83520637 eV
  energy  without entropy=      -90.83520637  energy(sigma->0) =      -90.83520637
 Edisp (eV)   -0.86688
  in kB      -5.45993    -5.45993    -5.77884     0.00013    -0.00000     0.00000
  external pressure =       -5.57 kB  Pullay stress =        0.00 kB
 VOLUME and BASIS-vectors are now :
 -----------------------------------------------------------------------------
  energy-cutoff  :      600.00
  volume of cell :      121.20
      direct lattice vectors                 reciprocal lattice vectors
     0.000000000 -4.884050842 -0.000000000     0.000000000 -0.204748073  0.098411344
    -4.884050842  0.000000000  0.000000000    -0.204748073  0.000000000 -0.098411344
     2.442025421 -2.442025421 -5.080715078    -0.000000000  0.000000000 -0.196822688
  length of vectors
     4.884050842  4.884050842  6.143341274     0.227170786  0.227170786  0.196822688

VASP's OUTCAR for LiH2N, relaxed in r2SCAN+D4
  FREE ENERGIE OF THE ION-ELECTRON SYSTEM (eV)
  ---------------------------------------------------
  free  energy   TOTEN  =       -90.39416067 eV
  energy  without entropy=      -90.39416067  energy(sigma->0) =      -90.39416067
  Edisp (eV):   -0.41327
  in kB      -5.42830    -5.42830    -5.74373     0.00013    -0.00000     0.00000
  external pressure =       -5.53 kB  Pullay stress =        0.00 kB
 VOLUME and BASIS-vectors are now :
 -----------------------------------------------------------------------------
  energy-cutoff  :      600.00
  volume of cell :      123.72
      direct lattice vectors                 reciprocal lattice vectors
     0.000000000 -4.920974847 -0.000000000     0.000000000 -0.203211768  0.097864072
    -4.920974847  0.000000000  0.000000000    -0.203211768  0.000000000 -0.097864072
     2.460487424 -2.460487424 -5.109127301    -0.000000000  0.000000000 -0.195728143
  length of vectors
     4.920974847  4.920974847  6.181519110     0.225549106  0.225549106  0.195728143

VASP's OUTCAR for LiH2N, relaxed in r2SCAN+rVV10
  FREE ENERGIE OF THE ION-ELECTRON SYSTEM (eV)
  ---------------------------------------------------
  free  energy   TOTEN  =       -88.78451161 eV
  energy  without entropy=      -88.78451161  energy(sigma->0) =      -88.78451161
  in kB      -5.76786    -5.76786    -5.17610    -0.00013     0.00000     0.00000
  external pressure =       -5.57 kB  Pullay stress =        0.00 kB
 VOLUME and BASIS-vectors are now :
 -----------------------------------------------------------------------------
  energy-cutoff  :      600.00
  volume of cell :      123.24
      direct lattice vectors                 reciprocal lattice vectors
    -4.912796043  0.000000000  0.000000000    -0.203550074 -0.000000000 -0.097924404
    -0.000000000  4.912796043 -0.000000000     0.000000000  0.203550074 -0.097924404
     2.456398021 -2.456398021 -5.105979490    -0.000000000 -0.000000000 -0.195848809
  length of vectors
     4.912796043  4.912796043  6.175662639     0.225880105  0.225880105  0.195848809

VASP's OUTCAR for Li2HN, relaxed in r2SCAN+D3(BJ)
  FREE ENERGIE OF THE ION-ELECTRON SYSTEM (eV)
  ---------------------------------------------------
  free  energy   TOTEN  =       -94.57572118 eV
  energy  without entropy=      -94.57572118  energy(sigma->0) =      -94.57572118
 Edisp (eV)   -1.54543
  in kB      -3.69900    -3.88398    -3.36982     0.00000     0.00000     0.00000
  external pressure =       -3.65 kB  Pullay stress =        0.00 kB
 VOLUME and BASIS-vectors are now :
 -----------------------------------------------------------------------------
  energy-cutoff  :      600.00
  volume of cell :      126.58
      direct lattice vectors                 reciprocal lattice vectors
     0.000000000  3.550010256  0.000000000     0.000000000  0.281689327  0.000000000
     0.000000000  0.000000000  4.740237514     0.000000000  0.000000000  0.210959893
     7.521916500  0.000000000  0.000000000     0.132944842  0.000000000  0.000000000
  length of vectors
     3.550010256  4.740237514  7.521916500     0.281689327  0.210959893  0.132944842

VASP's OUTCAR for Li2HN, relaxed in r2SCAN+D4
  FREE ENERGIE OF THE ION-ELECTRON SYSTEM (eV)
  ---------------------------------------------------
  free  energy   TOTEN  =       -93.54494687 eV
  energy  without entropy=      -93.54494687  energy(sigma->0) =      -93.54494687
  Edisp (eV):   -0.48270
  in kB      -3.29395    -3.99455    -3.06279     0.00000     0.00000     0.00000
  external pressure =       -3.45 kB  Pullay stress =        0.00 kB
 VOLUME and BASIS-vectors are now :
 -----------------------------------------------------------------------------
  energy-cutoff  :      600.00
  volume of cell :      130.78
      direct lattice vectors                 reciprocal lattice vectors
     0.000000000  3.570607840  0.000000000     0.000000000  0.280064360  0.000000000
     0.000000000  0.000000000  4.814596924     0.000000000  0.000000000  0.207701707
     7.607326354  0.000000000  0.000000000     0.131452228  0.000000000  0.000000000
  length of vectors
     3.570607840  4.814596924  7.607326354     0.280064360  0.207701707  0.131452228

VASP's OUTCAR for Li2HN, relaxed in r2SCAN+rVV10
  FREE ENERGIE OF THE ION-ELECTRON SYSTEM (eV)
  ---------------------------------------------------
  free  energy   TOTEN  =       -91.69172327 eV
  energy  without entropy=      -91.69172327  energy(sigma->0) =      -91.69172327
  in kB      -2.86884    -2.85354    -2.45022     0.00000     0.00000     0.00000
  external pressure =       -2.72 kB  Pullay stress =        0.00 kB
 VOLUME and BASIS-vectors are now :
 -----------------------------------------------------------------------------
  energy-cutoff  :      600.00
  volume of cell :      130.65
      direct lattice vectors                 reciprocal lattice vectors
     0.000000000  3.573684630  0.000000000     0.000000000  0.279823237  0.000000000
     0.000000000  0.000000000  4.810594253     0.000000000  0.000000000  0.207874526
     7.599903510  0.000000000  0.000000000     0.131580618  0.000000000  0.000000000
  length of vectors
     3.573684630  4.810594253  7.599903510     0.279823237  0.207874526  0.131580618

VASP's OUTCAR for H2 gas, relaxed in r2SCAN+D3(BJ)
  FREE ENERGIE OF THE ION-ELECTRON SYSTEM (eV)
  ---------------------------------------------------
  free  energy   TOTEN  =        -6.90710176 eV
  energy  without entropy=       -6.90710176  energy(sigma->0) =       -6.90710176
 Edisp (eV)   -0.00060
  in kB      -0.06120    -0.06067    -0.05795     0.00000     0.00003     0.00007
  external pressure =       -0.06 kB  Pullay stress =        0.00 kB
 VOLUME and BASIS-vectors are now :
 -----------------------------------------------------------------------------
  energy-cutoff  :      600.00
  volume of cell :     1541.11
      direct lattice vectors                 reciprocal lattice vectors
    11.018440000  0.000000000  0.000000000     0.090756949 -0.000000000 -0.000000000
     0.000000000 11.334060000  0.000000000    -0.000000000  0.088229637 -0.000000000
     0.000000000  0.000000000 12.340380000     0.000000000 -0.000000000  0.081034782
  length of vectors
    11.018440000 11.334060000 12.340380000     0.090756949  0.088229637  0.081034782

VASP's OUTCAR for H2 gas, relaxed in r2SCAN+D4
  FREE ENERGIE OF THE ION-ELECTRON SYSTEM (eV)
  ---------------------------------------------------
  free  energy   TOTEN  =        -6.90701610 eV
  energy  without entropy=       -6.90701610  energy(sigma->0) =       -6.90701610
  Edisp (eV):   -0.00051
  in kB      -0.06120    -0.06067    -0.05812     0.00000     0.00004     0.00007
  external pressure =       -0.06 kB  Pullay stress =        0.00 kB
 VOLUME and BASIS-vectors are now :
 -----------------------------------------------------------------------------
  energy-cutoff  :      600.00
  volume of cell :     1541.11
      direct lattice vectors                 reciprocal lattice vectors
    11.018440000  0.000000000  0.000000000     0.090756949 -0.000000000 -0.000000000
     0.000000000 11.334060000  0.000000000    -0.000000000  0.088229637 -0.000000000
     0.000000000  0.000000000 12.340380000     0.000000000 -0.000000000  0.081034782
  length of vectors
    11.018440000 11.334060000 12.340380000     0.090756949  0.088229637  0.081034782

VASP's OUTCAR for H2 gas, relaxed in r2SCAN+rVV10
  FREE ENERGIE OF THE ION-ELECTRON SYSTEM (eV)
  ---------------------------------------------------
  free  energy   TOTEN  =        -6.81662067 eV
  energy  without entropy=       -6.81662067  energy(sigma->0) =       -6.81662067
  in kB      -0.06125    -0.06071    -0.05633    -0.00000    -0.00005     0.00012
  external pressure =       -0.06 kB  Pullay stress =        0.00 kB
 VOLUME and BASIS-vectors are now :
 -----------------------------------------------------------------------------
  energy-cutoff  :      600.00
  volume of cell :     1541.11
      direct lattice vectors                 reciprocal lattice vectors
    11.018440000  0.000000000 -0.000000000     0.090756949 -0.000000000 -0.000000000
     0.000000000 11.334060000  0.000000000    -0.000000000  0.088229637 -0.000000000
     0.000000000  0.000000000 12.340380000     0.000000000 -0.000000000  0.081034782
  length of vectors
    11.018440000 11.334060000 12.340380000     0.090756949  0.088229637  0.081034782

VASP's OUTCAR for N2 gas, relaxed in r2SCAN+D3(BJ)
  FREE ENERGIE OF THE ION-ELECTRON SYSTEM (eV)
  ---------------------------------------------------
  free  energy   TOTEN  =       -18.40192709 eV
  energy  without entropy=      -18.40192709  energy(sigma->0) =      -18.40192709
 Edisp (eV)   -0.00288
  in kB      -0.05950    -0.05936    -0.06456    -0.00127    -0.00200    -0.00215
  external pressure =       -0.06 kB  Pullay stress =        0.00 kB
 VOLUME and BASIS-vectors are now :
 -----------------------------------------------------------------------------
  energy-cutoff  :      600.00
  volume of cell :     1698.20
      direct lattice vectors                 reciprocal lattice vectors
    11.613060000 -0.000000000 -0.000000000     0.086109949 -0.000000000 -0.000000000
     0.000000000 11.961520000  0.000000000     0.000000000  0.083601415 -0.000000000
     0.000000000  0.000000000 12.225180000     0.000000000 -0.000000000  0.081798387
  length of vectors
    11.613060000 11.961520000 12.225180000     0.086109949  0.083601415  0.081798387

VASP's OUTCAR for N2 gas, relaxed in r2SCAN+D4
  FREE ENERGIE OF THE ION-ELECTRON SYSTEM (eV)
  ---------------------------------------------------
  free  energy   TOTEN  =       -18.40133878 eV
  energy  without entropy=      -18.40133878  energy(sigma->0) =      -18.40133878
  Edisp (eV):   -0.00229
  in kB      -0.05949    -0.05935    -0.06455    -0.00126    -0.00199    -0.00214
  external pressure =       -0.06 kB  Pullay stress =        0.00 kB
 VOLUME and BASIS-vectors are now :
 -----------------------------------------------------------------------------
  energy-cutoff  :      600.00
  volume of cell :     1698.20
      direct lattice vectors                 reciprocal lattice vectors
    11.613060000 -0.000000000 -0.000000000     0.086109949 -0.000000000 -0.000000000
     0.000000000 11.961520000  0.000000000     0.000000000  0.083601415 -0.000000000
     0.000000000  0.000000000 12.225180000     0.000000000 -0.000000000  0.081798387
  length of vectors
    11.613060000 11.961520000 12.225180000     0.086109949  0.083601415  0.081798387

VASP's OUTCAR for N2 gas, relaxed in r2SCAN+rVV10
  FREE ENERGIE OF THE ION-ELECTRON SYSTEM (eV)
  ---------------------------------------------------
  free  energy   TOTEN  =       -17.95789464 eV
  energy  without entropy=      -17.95789464  energy(sigma->0) =      -17.95789464
  in kB      -0.06270    -0.06341    -0.06802    -0.00662    -0.00754    -0.00724
  external pressure =       -0.06 kB  Pullay stress =        0.00 kB
 VOLUME and BASIS-vectors are now :
 -----------------------------------------------------------------------------
  energy-cutoff  :      600.00
  volume of cell :     1698.20
      direct lattice vectors                 reciprocal lattice vectors
    11.613060000 -0.000000000 -0.000000000     0.086109949 -0.000000000 -0.000000000
     0.000000000 11.961520000  0.000000000     0.000000000  0.083601415 -0.000000000
     0.000000000  0.000000000 12.225180000     0.000000000 -0.000000000  0.081798387
  length of vectors
    11.613060000 11.961520000 12.225180000     0.086109949  0.083601415  0.081798387
